# A search for the first reaction for F1-1: ScTl8FeBr12Cl2

Its self-consistent runs, the preliminary ones and those for corrections included. Energies and band edges depend on the cutoff and k-points, and different programs and functionals share no zero
| Program | Functional | Cutoff (eV) | Cell | Å³/atom | k-points | Energy (eV) | Pressure (GPa) | Largest force (eV/Å) |
| --- | --- | --- | --- | --- | --- | --- | --- | --- |
| VASP | r2scan+rvv10 (spin) | 500 | Fe2Br6 | 29.284 | 5 | −114.13127 |  | 0.0897 |
| VASP | r2scan+rvv10 (spin) | 600 | Fe2Br6 | 27.359 | 4 | −114.30814 | −0.011 | 0.0051 |
| VASP | r2scan+rvv10 | 500 | Fe2Br6 | 27.359 | 5 | −110.55025 |  | 1.2240 |
| VASP | r2scan+rvv10 (spin) | 500 | Fe2Br6 | 27.359 | 5 | −114.18080 |  | 0.0114 |
| VASP | r2scan+rvv10 (spin) | 500 | Fe2Br6 | 27.359 | 5 | −114.19061 |  | 0.0589 |
| VASP | r2scan+rvv10 (spin) | 500 | Fe4Br12 | 27.359 | 4 | −228.40699 |  | 0.0177 |
| VASP | r2scan+rvv10 (spin) | 500 | Fe2Br6 | 27.359 | 8 | −114.18058 |  | 0.0116 |
| VASP | r2scan+rvv10 (spin) | 500 | Fe4Br12 | 27.359 | 4 | −228.37706 |  | 0.0552 |
| VASP | r2scan+rvv10 (spin) | 600 | Fe4Br12 | 27.359 | 10 | −228.66601 | −0.036 | 0.0141 |
| VASP | r2scan+rvv10 (spin) | 500 | Tl1Br1 | 32.160 | 10 | −67.58338 |  | 0.0000 |
| VASP | r2scan+rvv10 | 600 | Tl1Br1 | 30.655 | 8 | −67.60516 | 0.065 | 0.0000 |
| VASP | r2scan+rvv10 | 600 | Tl1Br1 | 30.655 | 28 | −67.59419 | 0.182 | 0.0000 |
| VASP | r2scan+rvv10 (spin) | 500 | Tl6Sc2Br12 | 32.253 | 5 | −527.13344 |  | 0.0698 |
| VASP | r2scan+rvv10 | 600 | Tl6Sc2Br12 | 31.008 | 4 | −527.20849 | 0.064 | 0.0088 |
| VASP | r2scan+rvv10 | 600 | Tl6Sc2Br12 | 31.008 | 9 | −527.23983 | 0.040 | 0.0111 |
| VASP | r2scan+rvv10 (spin) | 500 | Tl4Fe4Cl16 | 31.522 | 5 | −391.67485 |  | 0.0984 |
| VASP | r2scan+rvv10 (spin) | 600 | Tl4Fe4Cl16 | 28.402 | 5 | −392.27037 | 0.023 | 0.0128 |
| VASP | r2scan+rvv10 | 500 | Tl4Fe4Cl16 | 28.402 | 5 | −379.66244 |  | 0.9891 |
| VASP | r2scan+rvv10 (spin) | 500 | Tl4Fe4Cl16 | 28.402 | 5 | −391.96419 |  | 0.0131 |
| VASP | r2scan+rvv10 (spin) | 500 | Tl4Fe4Cl16 | 28.402 | 5 | −391.98691 |  | 0.0171 |
| VASP | r2scan+rvv10 (spin) | 500 | Tl4Fe4Cl16 | 28.402 | 5 | −391.99299 |  | 0.0153 |
| VASP | r2scan+rvv10 (spin) | 600 | Tl4Fe4Cl16 | 28.402 | 12 | −392.30175 | 0.335 | 0.0113 |
| VASP | r2scan+rvv10 (spin) | 500 | Br8Fe3 | 34.688 | 8 | −157.32634 |  | 0.1524 |
| VASP | r2scan+rvv10 (spin) | 600 | Br8Fe3 | 29.387 | 8 | −157.75157 | −0.004 | 0.0130 |
| VASP | r2scan+rvv10 (spin) | 600 | Br8Fe3 | 29.380 | 8 | −157.75156 | −0.011 | 0.0029 |
| VASP | r2scan+rvv10 (spin) | 600 | Br8Fe3 | 29.380 | 24 | −157.75191 | 0.044 | 0.0028 |
| VASP | r2scan+rvv10 | 500 | Br8Fe3 | 29.380 | 12 | −150.27601 |  | 1.3225 |
| VASP | r2scan+rvv10 (spin) | 500 | Br8Fe3 | 29.380 | 12 | −157.55454 |  | 0.0077 |
| VASP | r2scan+rvv10 (spin) | 500 | Br8Fe3 | 29.380 | 12 | −157.45128 |  | 0.1700 |
| VASP | r2scan+rvv10 (spin) | 500 | Br16Fe6 | 29.380 | 8 | −315.32896 |  | 0.1532 |
| VASP | r2scan+rvv10 (spin) | 500 | Br8Fe3 | 29.380 | 13 | −157.55489 |  | 0.0102 |
| VASP | r2scan+rvv10 (spin) | 500 | Br8Fe3 | 29.380 | 12 | −157.53047 |  | 0.4490 |
| VASP | r2scan+rvv10 (spin) | 500 | Br16Fe6 | 29.380 | 6 | −315.36685 |  | 0.1505 |
| VASP | r2scan+rvv10 (spin) | 500 | Br16Fe6 | 29.380 | 6 | −314.87148 |  | 0.1401 |
| VASP | r2scan+rvv10 (spin) | 600 | Br16Fe6 | 29.030 | 4 | −315.77391 | 0.029 | 0.0186 |
| VASP | r2scan+rvv10 (spin) | 600 | Br16Fe6 | 29.058 | 6 | −315.78266 | −0.013 | 0.0042 |
| VASP | r2scan+rvv10 (spin) | 600 | Br16Fe6 | 29.058 | 13 | −315.78279 | 0.073 | 0.0044 |
| VASP | r2scan+rvv10 (spin) | 500 | Br8Fe3 | 34.688 | 13 | −157.32563 |  | 0.1520 |
| VASP | r2scan+rvv10 (spin) | 500 | Br8Fe3 | 34.688 | 13 | −157.25616 |  | 0.1159 |
| VASP | r2scan+rvv10 (spin) | 500 | Br16Fe6 | 34.688 | 8 | −314.86431 |  | 0.1633 |
| VASP | r2scan+rvv10 (spin) | 500 | Fe1Pt8 | 15.049 | 9 | −425.12123 |  | 0.0649 |
| VASP | r2scan+rvv10 (spin) | 600 | Fe1Pt8 | 14.875 | 15 | −425.34141 | −0.041 | 0.0065 |
| VASP | r2scan+rvv10 | 500 | Fe1Pt8 | 14.875 | 29 | −422.71684 |  | 0.2098 |
| VASP | r2scan+rvv10 (spin) | 500 | Fe1Pt8 | 14.875 | 29 | −425.08897 |  | 0.0988 |
| VASP | r2scan+rvv10 (spin) | 500 | Fe1Pt8 | 14.875 | 29 | −425.08898 |  | 0.1014 |
| VASP | r2scan+rvv10 (spin) | 500 | Fe2Pt16 | 14.875 | 34 | −849.87638 |  | 0.0229 |
| VASP | r2scan+rvv10 (spin) | 500 | Fe1Pt8 | 14.875 | 31 | −425.01885 |  | 0.0568 |
| VASP | r2scan+rvv10 (spin) | 500 | Fe2Pt16 | 14.875 | 18 | −850.10576 |  | 0.0993 |
| VASP | r2scan+rvv10 (spin) | 500 | Fe2Pt16 | 14.875 | 28 | −849.99199 |  | 0.0907 |
| VASP | r2scan+rvv10 (spin) | 600 | Fe1Pt8 | 14.875 | 42 | −425.20186 | 0.005 | 0.1130 |
| VASP | r2scan+rvv10 (spin) | 500 | Tl6Sc2Cl12 | 28.131 | 5 | −446.91827 |  | 0.0539 |
| VASP | r2scan+rvv10 | 600 | Tl6Sc2Cl12 | 27.019 | 5 | −447.03271 | 0.059 | 0.0052 |
| VASP | r2scan+rvv10 | 600 | Tl6Sc2Cl12 | 27.019 | 12 | −447.03579 | 0.103 | 0.0045 |
| VASP | r2scan+rvv10 (spin) | 500 | Fe1Br2 | 27.953 | 21 | −43.25956 |  | 0.1040 |
| VASP | r2scan+rvv10 (spin) | 600 | Fe1Br2 | 25.203 | 34 | −43.48288 | −0.045 | 0.0106 |
| VASP | r2scan+rvv10 (spin) | 600 | Fe1Br2 | 25.170 | 21 | −43.47901 | −0.066 | 0.0044 |
| VASP | r2scan+rvv10 (spin) | 600 | Fe1Br2 | 25.170 | 78 | −43.35474 | −0.879 | 0.0968 |
| VASP | r2scan+rvv10 | 500 | Fe1Br2 | 25.170 | 53 | −41.77702 |  | 1.3091 |
| VASP | r2scan+rvv10 (spin) | 500 | Fe1Br2 | 25.170 | 53 | −43.29041 |  | 0.0918 |
| VASP | r2scan+rvv10 (spin) | 500 | Fe2Br4 | 25.170 | 30 | −86.85151 |  | 0.0267 |
| VASP | r2scan+rvv10 (spin) | 500 | Fe2Br4 | 25.170 | 46 | −86.84383 |  | 0.0450 |
| VASP | r2scan+rvv10 (spin) | 500 | Fe2Br4 | 25.170 | 32 | −86.57858 |  | 0.0859 |
| VASP | r2scan+rvv10 (spin) | 500 | Fe1Br2 | 25.170 | 60 | −43.28629 |  | 0.0902 |
| VASP | r2scan+rvv10 (spin) | 500 | Fe2Br4 | 25.170 | 34 | −86.85134 |  | 0.0260 |
| VASP | r2scan+rvv10 (spin) | 500 | Fe1Br2 | 25.170 | 60 | −43.28947 |  | 0.0913 |
| VASP | r2scan+rvv10 (spin) | 500 | Fe2Br4 | 25.170 | 50 | −86.84550 |  | 0.0436 |
| VASP | r2scan+rvv10 (spin) | 500 | Fe4Br8 | 25.170 | 20 | −172.93801 |  | 0.2965 |
| VASP | r2scan+rvv10 (spin) | 500 | Fe1Br2 | 25.170 | 57 | −43.29341 |  | 0.0928 |
| VASP | r2scan+rvv10 (spin) | 600 | Fe2Br4 | 25.070 | 11 | −86.92982 | 0.055 | 0.0083 |
| VASP | r2scan+rvv10 (spin) | 600 | Fe2Br4 | 25.024 | 14 | −86.96657 | 0.047 | 0.0123 |
| VASP | r2scan+rvv10 (spin) | 600 | Fe2Br4 | 25.024 | 46 | −86.96729 | 0.200 | 0.0110 |
| VASP | r2scan+rvv10 (spin) | 500 | Fe1Br2 | 27.953 | 53 | −43.25395 |  | 0.1001 |
| VASP | r2scan+rvv10 (spin) | 500 | Fe2Br4 | 27.953 | 34 | −86.35913 |  | 0.1101 |
| VASP | r2scan+rvv10 (spin) | 500 | Fe1Br2 | 27.953 | 60 | −43.25279 |  | 0.1001 |
| VASP | r2scan+rvv10 (spin) | 500 | Fe1Pt5 | 14.945 | 18 | −271.73494 |  | 0.0312 |
| VASP | r2scan+rvv10 (spin) | 600 | Fe1Pt5 | 14.760 | 27 | −271.88811 | −0.094 | 0.0068 |
| VASP | r2scan+rvv10 | 500 | Fe1Pt5 | 14.760 | 60 | −269.53378 |  | 0.3454 |
| VASP | r2scan+rvv10 (spin) | 500 | Fe1Pt5 | 14.760 | 60 | −271.76160 |  | 0.0321 |
| VASP | r2scan+rvv10 (spin) | 500 | Fe1Pt5 | 14.760 | 60 | −271.76160 |  | 0.0358 |
| VASP | r2scan+rvv10 (spin) | 500 | Fe2Pt10 | 14.760 | 47 | −543.29532 |  | 0.1157 |
| VASP | r2scan+rvv10 (spin) | 500 | Fe1Pt5 | 14.760 | 62 | −271.72674 |  | 0.0381 |
| VASP | r2scan+rvv10 (spin) | 500 | Fe2Pt10 | 14.760 | 30 | −543.47835 |  | 0.1380 |
| VASP | r2scan+rvv10 (spin) | 500 | Fe2Pt10 | 14.760 | 41 | −540.34071 |  | 0.0611 |
| VASP | r2scan+rvv10 (spin) | 500 | Fe2Pt10 | 14.760 | 49 | −543.35030 |  | 0.1435 |
| VASP | r2scan+rvv10 (spin) | 500 | Fe2Pt10 | 14.760 | 34 | −543.36882 |  | 0.1632 |
| VASP | r2scan+rvv10 (spin) | 600 | Fe1Pt5 | 14.760 | 100 | −271.87259 | −0.160 | 0.0258 |
| VASP | r2scan+rvv10 (spin) | 500 | Fe4Tl4Cl12 | 24.446 | 6 | −364.00562 |  | 0.0540 |
| VASP | r2scan+rvv10 (spin) | 600 | Fe4Tl4Cl12 | 23.689 | 5 | −364.31034 | 0.007 | 0.0294 |
| VASP | r2scan+rvv10 | 500 | Fe4Tl4Cl12 | 23.689 | 6 | −356.76569 |  | 1.1109 |
| VASP | r2scan+rvv10 (spin) | 500 | Fe4Tl4Cl12 | 23.689 | 6 | −364.05126 |  | 0.0395 |
| VASP | r2scan+rvv10 (spin) | 500 | Fe4Tl4Cl12 | 23.689 | 6 | −364.04936 |  | 0.0567 |
| VASP | r2scan+rvv10 (spin) | 500 | Fe4Tl4Cl12 | 23.689 | 6 | −364.05859 |  | 0.0418 |
| VASP | r2scan+rvv10 (spin) | 600 | Fe4Tl4Cl12 | 23.689 | 16 | −364.31813 | 0.157 | 0.0297 |
| VASP | r2scan+rvv10 (spin) | 500 | Fe1Cl2 | 23.590 | 10 | −29.93601 |  | 0.0219 |
| VASP | r2scan+rvv10 (spin) | 600 | Fe1Cl2 | 20.627 | 16 | −30.02787 | −0.086 | 0.0218 |
| VASP | r2scan+rvv10 (spin) | 600 | Fe1Cl2 | 20.717 | 16 | −30.02764 | −0.029 | 0.0032 |
| VASP | r2scan+rvv10 | 500 | Fe1Cl2 | 20.717 | 35 | −28.54635 |  | 1.4086 |
| VASP | r2scan+rvv10 (spin) | 500 | Fe1Cl2 | 20.717 | 35 | −29.98429 |  | 0.0119 |
| VASP | r2scan+rvv10 (spin) | 500 | Fe2Cl4 | 20.717 | 46 | −59.75541 |  | 0.0885 |
| VASP | r2scan+rvv10 (spin) | 500 | Fe2Cl4 | 20.717 | 20 | −59.97144 |  | 0.0104 |
| VASP | r2scan+rvv10 (spin) | 500 | Fe2Cl4 | 20.717 | 42 | −60.07483 |  | 0.0891 |
| VASP | r2scan+rvv10 (spin) | 500 | Fe1Cl2 | 20.713 | 60 | −29.97148 |  | 0.0483 |
| VASP | r2scan+rvv10 (spin) | 500 | Fe1Cl2 | 20.717 | 28 | −29.97498 |  | 0.0009 |
| VASP | r2scan+rvv10 (spin) | 500 | Fe1Cl2 | 20.713 | 60 | −30.04646 |  | 0.0682 |
| VASP | r2scan+rvv10 (spin) | 500 | Fe2Cl4 | 20.713 | 31 | −60.10584 |  | 0.0887 |
| VASP | r2scan+rvv10 (spin) | 500 | Fe1Cl2 | 20.717 | 28 | −29.97624 |  | 0.0064 |
| VASP | r2scan+rvv10 (spin) | 500 | Fe2Cl4 | 20.713 | 31 | −59.75243 |  | 0.1322 |
| VASP | r2scan+rvv10 (spin) | 600 | Fe2Cl4 | 21.215 | 13 | −60.22532 | 0.024 | 0.0085 |
| VASP | r2scan+rvv10 (spin) | 600 | Fe2Cl4 | 21.330 | 13 | −60.22485 | 0.029 | 0.0021 |
| VASP | r2scan+rvv10 (spin) | 500 | Fe1Cl2 | 23.590 | 32 | −29.92734 |  | 0.0209 |
| VASP | r2scan+rvv10 (spin) | 500 | Fe2Cl4 | 23.590 | 46 | −59.67540 |  | 0.0858 |
| VASP | r2scan+rvv10 (spin) | 500 | Fe1Cl2 | 23.590 | 35 | −29.93609 |  | 0.0245 |
| VASP | r2scan+rvv10 (spin) | 500 | Sc4Tl6Cl18 | 27.551 | 3 | −528.32509 |  | 0.0613 |
| VASP | r2scan+rvv10 | 600 | Sc4Tl6Cl18 | 26.271 | 2 | −528.52094 | 0.016 | 0.0053 |
| VASP | r2scan+rvv10 | 600 | Sc4Tl6Cl18 | 26.271 | 8 | −528.53525 | 0.051 | 0.0069 |
